# Phonons of S81 in DFT: NaB4SbF16

Calculated with VASP (r²SCAN+rVV10) and phonopy.

## The displacements

| Run | Atom | Displacement (Å) | Energy above the undisplaced cell (meV) | Restoring force over displacement (eV/Å²) | Electronic steps |
| --- | --- | --- | --- | --- | --- |
| 1 | B 1 | 0.0200 0.0000 −0.0001 | 3.15 | 15.975 | 10 |
| 2 | B 1 | 0.0073 0.0186 0.0000 | 8.22 | 40.799 | 10 |
| 3 | B 1 | 0.0052 0.0041 0.0189 | 8.30 | 37.337 | 10 |
| 4 | B 2 | 0.0200 0.0000 −0.0001 | 4.54 | 22.774 | 10 |
| 5 | B 2 | 0.0073 0.0186 0.0000 | 7.79 | 38.783 | 10 |
| 6 | B 2 | 0.0052 0.0041 0.0189 | 6.51 | 32.520 | 10 |
| 7 | B 3 | 0.0200 0.0000 −0.0001 | 7.71 | 39.068 | 10 |
| 8 | B 3 | 0.0073 0.0186 0.0000 | 8.09 | 40.881 | 10 |
| 9 | B 3 | 0.0052 0.0041 0.0189 | 5.68 | 28.571 | 10 |
| 10 | B 4 | 0.0200 0.0000 −0.0001 | 4.42 | 22.525 | 10 |
| 11 | B 4 | 0.0073 0.0186 0.0000 | 7.73 | 38.189 | 10 |
| 12 | B 4 | 0.0052 0.0041 0.0189 | 6.70 | 32.670 | 10 |
| 13 | B 5 | 0.0200 0.0000 −0.0001 | 7.72 | 38.128 | 10 |
| 14 | B 5 | 0.0073 0.0186 0.0000 | 8.20 | 40.604 | 10 |
| 15 | B 5 | 0.0052 0.0041 0.0189 | 5.90 | 29.953 | 10 |
| 16 | B 6 | 0.0200 0.0000 −0.0001 | 6.83 | 35.015 | 10 |
| 17 | B 6 | 0.0073 0.0186 0.0000 | 7.18 | 35.442 | 10 |
| 18 | B 6 | 0.0052 0.0041 0.0189 | 7.49 | 38.367 | 10 |
| 19 | B 7 | 0.0200 0.0000 −0.0001 | 2.95 | 15.720 | 10 |
| 20 | B 7 | 0.0073 0.0186 0.0000 | 8.58 | 43.285 | 10 |
| 21 | B 7 | 0.0052 0.0041 0.0189 | 7.88 | 40.080 | 10 |
| 22 | B 8 | 0.0200 0.0000 −0.0001 | 7.02 | 35.239 | 10 |
| 23 | B 8 | 0.0073 0.0186 0.0000 | 6.96 | 35.850 | 10 |
| 24 | B 8 | 0.0052 0.0041 0.0189 | 7.69 | 37.362 | 10 |
| 25 | F 9 | 0.0200 0.0000 −0.0001 | 1.12 | 5.455 | 10 |
| 26 | F 9 | 0.0073 0.0186 0.0000 | 4.64 | 23.315 | 10 |
| 27 | F 9 | 0.0052 0.0041 0.0189 | 2.45 | 12.870 | 10 |
| 28 | F 10 | 0.0200 0.0000 −0.0001 | 1.10 | 5.873 | 10 |
| 29 | F 10 | 0.0073 0.0186 0.0000 | 3.92 | 19.685 | 10 |
| 30 | F 10 | 0.0052 0.0041 0.0189 | 3.00 | 14.904 | 10 |
| 31 | F 11 | 0.0200 0.0000 −0.0001 | 1.13 | 5.592 | 10 |
| 32 | F 11 | 0.0073 0.0186 0.0000 | 4.79 | 25.164 | 10 |
| 33 | F 11 | 0.0052 0.0041 0.0189 | 2.40 | 13.429 | 10 |
| 34 | F 12 | 0.0200 0.0000 −0.0001 | 2.91 | 14.828 | 10 |
| 35 | F 12 | 0.0073 0.0186 0.0000 | 1.21 | 5.334 | 10 |
| 36 | F 12 | 0.0052 0.0041 0.0189 | 2.38 | 11.573 | 10 |
| 37 | F 13 | 0.0200 0.0000 −0.0001 | 1.31 | 6.506 | 10 |
| 38 | F 13 | 0.0073 0.0186 0.0000 | 6.44 | 32.675 | 10 |
| 39 | F 13 | 0.0052 0.0041 0.0189 | 1.21 | 5.557 | 10 |
| 40 | F 14 | 0.0200 0.0000 −0.0001 | 2.99 | 13.297 | 10 |
| 41 | F 14 | 0.0073 0.0186 0.0000 | 1.59 | 7.658 | 10 |
| 42 | F 14 | 0.0052 0.0041 0.0189 | 4.26 | 21.235 | 10 |
| 43 | F 15 | 0.0200 0.0000 −0.0001 | 2.19 | 11.462 | 10 |
| 44 | F 15 | 0.0073 0.0186 0.0000 | 3.27 | 16.332 | 10 |
| 45 | F 15 | 0.0052 0.0041 0.0189 | 2.42 | 12.795 | 10 |
| 46 | F 16 | 0.0200 0.0000 −0.0001 | 1.07 | 5.514 | 10 |
| 47 | F 16 | 0.0073 0.0186 0.0000 | 1.22 | 5.983 | 10 |
| 48 | F 16 | 0.0052 0.0041 0.0189 | 5.71 | 32.715 | 10 |
| 49 | F 17 | 0.0200 0.0000 −0.0001 | 2.71 | 13.011 | 10 |
| 50 | F 17 | 0.0073 0.0186 0.0000 | 4.95 | 22.900 | 10 |
| 51 | F 17 | 0.0052 0.0041 0.0189 | 1.51 | 7.289 | 10 |
| 52 | F 18 | 0.0200 0.0000 −0.0001 | 1.69 | 5.868 | 10 |
| 53 | F 18 | 0.0073 0.0186 0.0000 | 3.97 | 19.131 | 10 |
| 54 | F 18 | 0.0052 0.0041 0.0189 | 3.63 | 14.799 | 10 |
| 55 | F 19 | 0.0200 0.0000 −0.0001 | 4.56 | 21.705 | 10 |
| 56 | F 19 | 0.0073 0.0186 0.0000 | 1.12 | 6.012 | 10 |
| 57 | F 19 | 0.0052 0.0041 0.0189 | 3.63 | 16.623 | 10 |
| 58 | F 20 | 0.0200 0.0000 −0.0001 | 3.48 | 19.445 | 10 |
| 59 | F 20 | 0.0073 0.0186 0.0000 | 1.15 | 7.203 | 10 |
| 60 | F 20 | 0.0052 0.0041 0.0189 | 2.84 | 14.566 | 10 |
| 61 | F 21 | 0.0200 0.0000 −0.0001 | 2.17 | 10.920 | 10 |
| 62 | F 21 | 0.0073 0.0186 0.0000 | 2.17 | 9.380 | 10 |
| 63 | F 21 | 0.0052 0.0041 0.0189 | 1.35 | 8.619 | 10 |
| 64 | F 22 | 0.0200 0.0000 −0.0001 | 1.53 | 7.661 | 11 |
| 65 | F 22 | 0.0073 0.0186 0.0000 | 4.62 | 23.680 | 10 |
| 66 | F 22 | 0.0052 0.0041 0.0189 | 1.27 | 6.194 | 10 |
| 67 | F 23 | 0.0200 0.0000 −0.0001 | 2.04 | 10.499 | 10 |
| 68 | F 23 | 0.0073 0.0186 0.0000 | 0.98 | 4.901 | 10 |
| 69 | F 23 | 0.0052 0.0041 0.0189 | 2.03 | 10.451 | 10 |
| 70 | F 24 | 0.0200 0.0000 −0.0001 | 1.30 | 6.615 | 10 |
| 71 | F 24 | 0.0073 0.0186 0.0000 | 6.14 | 29.258 | 10 |
| 72 | F 24 | 0.0052 0.0041 0.0189 | 1.04 | 5.530 | 10 |
| 73 | F 25 | 0.0200 0.0000 −0.0001 | 2.48 | 13.087 | 10 |
| 74 | F 25 | 0.0073 0.0186 0.0000 | 4.29 | 21.731 | 10 |
| 75 | F 25 | 0.0052 0.0041 0.0189 | 4.39 | 21.905 | 10 |
| 76 | F 26 | 0.0200 0.0000 −0.0001 | 2.19 | 10.074 | 10 |
| 77 | F 26 | 0.0073 0.0186 0.0000 | 4.52 | 21.919 | 10 |
| 78 | F 26 | 0.0052 0.0041 0.0189 | 1.56 | 8.036 | 10 |
| 79 | F 27 | 0.0200 0.0000 −0.0001 | 2.82 | 13.418 | 10 |
| 80 | F 27 | 0.0073 0.0186 0.0000 | 4.83 | 23.147 | 10 |
| 81 | F 27 | 0.0052 0.0041 0.0189 | 4.87 | 23.836 | 10 |
| 82 | F 28 | 0.0200 0.0000 −0.0001 | 1.04 | 5.299 | 10 |
| 83 | F 28 | 0.0073 0.0186 0.0000 | 1.19 | 5.963 | 10 |
| 84 | F 28 | 0.0052 0.0041 0.0189 | 6.39 | 29.879 | 10 |
| 85 | F 29 | 0.0200 0.0000 −0.0001 | 5.00 | 26.618 | 10 |
| 86 | F 29 | 0.0073 0.0186 0.0000 | 5.33 | 27.769 | 10 |
| 87 | F 29 | 0.0052 0.0041 0.0189 | 1.95 | 10.396 | 10 |
| 88 | F 30 | 0.0200 0.0000 −0.0001 | 2.65 | 13.622 | 10 |
| 89 | F 30 | 0.0073 0.0186 0.0000 | 1.54 | 7.705 | 10 |
| 90 | F 30 | 0.0052 0.0041 0.0189 | 4.10 | 19.436 | 10 |
| 91 | F 31 | 0.0200 0.0000 −0.0001 | 1.54 | 7.541 | 10 |
| 92 | F 31 | 0.0073 0.0186 0.0000 | 4.44 | 21.887 | 10 |
| 93 | F 31 | 0.0052 0.0041 0.0189 | 1.27 | 6.282 | 10 |
| 94 | F 32 | 0.0200 0.0000 −0.0001 | 3.01 | 14.160 | 10 |
| 95 | F 32 | 0.0073 0.0186 0.0000 | 1.03 | 5.304 | 10 |
| 96 | F 32 | 0.0052 0.0041 0.0189 | 2.29 | 11.937 | 10 |
| 97 | F 33 | 0.0200 0.0000 −0.0001 | 2.82 | 13.587 | 10 |
| 98 | F 33 | 0.0073 0.0186 0.0000 | 4.88 | 24.971 | 10 |
| 99 | F 33 | 0.0052 0.0041 0.0189 | 1.53 | 7.283 | 10 |
| 100 | F 34 | 0.0200 0.0000 −0.0001 | 2.14 | 10.146 | 10 |
| 101 | F 34 | 0.0073 0.0186 0.0000 | 4.02 | 20.348 | 10 |
| 102 | F 34 | 0.0052 0.0041 0.0189 | 1.78 | 7.843 | 10 |
| 103 | F 35 | 0.0200 0.0000 −0.0001 | 2.31 | 11.629 | 10 |
| 104 | F 35 | 0.0073 0.0186 0.0000 | 1.97 | 9.609 | 10 |
| 105 | F 35 | 0.0052 0.0041 0.0189 | 1.74 | 8.977 | 10 |
| 106 | F 36 | 0.0200 0.0000 −0.0001 | 2.29 | 10.996 | 10 |
| 107 | F 36 | 0.0073 0.0186 0.0000 | 0.97 | 4.901 | 10 |
| 108 | F 36 | 0.0052 0.0041 0.0189 | 1.96 | 10.287 | 10 |
| 109 | F 37 | 0.0200 0.0000 −0.0001 | 3.84 | 20.182 | 10 |
| 110 | F 37 | 0.0073 0.0186 0.0000 | 1.20 | 6.015 | 10 |
| 111 | F 37 | 0.0052 0.0041 0.0189 | 2.97 | 16.078 | 10 |
| 112 | F 38 | 0.0200 0.0000 −0.0001 | 2.48 | 11.525 | 10 |
| 113 | F 38 | 0.0073 0.0186 0.0000 | 3.03 | 16.757 | 10 |
| 114 | F 38 | 0.0052 0.0041 0.0189 | 2.30 | 12.835 | 10 |
| 115 | F 39 | 0.0200 0.0000 −0.0001 | 3.70 | 18.635 | 10 |
| 116 | F 39 | 0.0073 0.0186 0.0000 | 1.41 | 7.281 | 10 |
| 117 | F 39 | 0.0052 0.0041 0.0189 | 3.09 | 14.877 | 10 |
| 118 | F 40 | 0.0200 0.0000 −0.0001 | 5.07 | 24.506 | 10 |
| 119 | F 40 | 0.0073 0.0186 0.0000 | 5.18 | 25.496 | 10 |
| 120 | F 40 | 0.0052 0.0041 0.0189 | 2.03 | 10.374 | 10 |
| 121 | Na 41 | 0.0200 0.0000 −0.0001 | 0.54 | 2.182 | 10 |
| 122 | Na 41 | 0.0073 0.0186 0.0000 | 0.58 | 2.533 | 10 |
| 123 | Na 41 | 0.0052 0.0041 0.0189 | 0.63 | 2.828 | 10 |
| 124 | Na 42 | 0.0200 0.0000 −0.0001 | 0.30 | 2.710 | 10 |
| 125 | Na 42 | 0.0073 0.0186 0.0000 | 0.42 | 2.140 | 10 |
| 126 | Na 42 | 0.0052 0.0041 0.0189 | 0.64 | 3.715 | 10 |
| 127 | Sb 43 | 0.0200 0.0000 −0.0001 | 3.57 | 18.229 | 10 |
| 128 | Sb 43 | 0.0073 0.0186 0.0000 | 5.64 | 28.000 | 10 |
| 129 | Sb 43 | 0.0052 0.0041 0.0189 | 2.64 | 12.994 | 10 |
| 130 | Sb 44 | 0.0200 0.0000 −0.0001 | 3.60 | 18.682 | 10 |
| 131 | Sb 44 | 0.0073 0.0186 0.0000 | 5.82 | 30.275 | 10 |
| 132 | Sb 44 | 0.0052 0.0041 0.0189 | 2.34 | 13.237 | 10 |
| 133 | B 1 | −0.0200 −0.0000 0.0001 | 3.17 | 15.629 | 10 |
| 134 | B 1 | −0.0073 −0.0186 −0.0000 | 8.64 | 43.543 | 10 |
| 135 | B 1 | −0.0052 −0.0041 −0.0189 | 7.17 | 40.042 | 10 |
| 136 | B 2 | −0.0200 −0.0000 0.0001 | 4.54 | 22.672 | 10 |
| 137 | B 2 | −0.0073 −0.0186 −0.0000 | 7.56 | 37.985 | 10 |
| 138 | B 2 | −0.0052 −0.0041 −0.0189 | 6.54 | 32.736 | 10 |
| 139 | B 3 | −0.0200 −0.0000 0.0001 | 7.71 | 38.053 | 10 |
| 140 | B 3 | −0.0073 −0.0186 −0.0000 | 8.18 | 40.554 | 10 |
| 141 | B 3 | −0.0052 −0.0041 −0.0189 | 6.05 | 30.107 | 10 |
| 142 | B 4 | −0.0200 −0.0000 0.0001 | 4.60 | 22.631 | 10 |
| 143 | B 4 | −0.0073 −0.0186 −0.0000 | 7.68 | 38.918 | 10 |
| 144 | B 4 | −0.0052 −0.0041 −0.0189 | 6.32 | 32.448 | 10 |
| 145 | B 5 | −0.0200 −0.0000 0.0001 | 7.73 | 39.133 | 10 |
| 146 | B 5 | −0.0073 −0.0186 −0.0000 | 8.10 | 40.926 | 10 |
| 147 | B 5 | −0.0052 −0.0041 −0.0189 | 5.77 | 28.437 | 10 |
| 148 | B 6 | −0.0200 −0.0000 0.0001 | 7.25 | 35.403 | 10 |
| 149 | B 6 | −0.0073 −0.0186 −0.0000 | 7.04 | 35.703 | 10 |
| 150 | B 6 | −0.0052 −0.0041 −0.0189 | 7.66 | 37.392 | 10 |
| 151 | B 7 | −0.0200 −0.0000 0.0001 | 3.41 | 16.089 | 10 |
| 152 | B 7 | −0.0073 −0.0186 −0.0000 | 8.18 | 40.547 | 10 |
| 153 | B 7 | −0.0052 −0.0041 −0.0189 | 7.60 | 37.363 | 10 |
| 154 | B 8 | −0.0200 −0.0000 0.0001 | 7.01 | 34.897 | 10 |
| 155 | B 8 | −0.0073 −0.0186 −0.0000 | 7.31 | 35.532 | 10 |
| 156 | B 8 | −0.0052 −0.0041 −0.0189 | 7.45 | 38.359 | 10 |
| 157 | F 9 | −0.0200 −0.0000 0.0001 | 1.08 | 5.574 | 10 |
| 158 | F 9 | −0.0073 −0.0186 −0.0000 | 5.08 | 25.351 | 10 |
| 159 | F 9 | −0.0052 −0.0041 −0.0189 | 2.77 | 13.238 | 10 |
| 160 | F 10 | −0.0200 −0.0000 0.0001 | 1.24 | 5.840 | 10 |
| 161 | F 10 | −0.0073 −0.0186 −0.0000 | 3.78 | 18.795 | 10 |
| 162 | F 10 | −0.0052 −0.0041 −0.0189 | 3.00 | 15.093 | 10 |
| 163 | F 11 | −0.0200 −0.0000 0.0001 | 1.08 | 5.458 | 10 |
| 164 | F 11 | −0.0073 −0.0186 −0.0000 | 4.86 | 23.160 | 10 |
| 165 | F 11 | −0.0052 −0.0041 −0.0189 | 2.88 | 13.044 | 10 |
| 166 | F 12 | −0.0200 −0.0000 0.0001 | 2.86 | 14.061 | 10 |
| 167 | F 12 | −0.0073 −0.0186 −0.0000 | 0.92 | 5.302 | 10 |
| 168 | F 12 | −0.0052 −0.0041 −0.0189 | 2.33 | 11.967 | 10 |
| 169 | F 13 | −0.0200 −0.0000 0.0001 | 1.31 | 6.598 | 10 |
| 170 | F 13 | −0.0073 −0.0186 −0.0000 | 5.96 | 29.375 | 10 |
| 171 | F 13 | −0.0052 −0.0041 −0.0189 | 1.00 | 5.525 | 10 |
| 172 | F 14 | −0.0200 −0.0000 0.0001 | 2.37 | 13.559 | 10 |
| 173 | F 14 | −0.0073 −0.0186 −0.0000 | 1.48 | 7.665 | 10 |
| 174 | F 14 | −0.0052 −0.0041 −0.0189 | 3.89 | 19.590 | 10 |
| 175 | F 15 | −0.0200 −0.0000 0.0001 | 2.39 | 11.446 | 10 |
| 176 | F 15 | −0.0073 −0.0186 −0.0000 | 3.37 | 16.888 | 10 |
| 177 | F 15 | −0.0052 −0.0041 −0.0189 | 2.72 | 12.905 | 10 |
| 178 | F 16 | −0.0200 −0.0000 0.0001 | 1.10 | 5.302 | 10 |
| 179 | F 16 | −0.0073 −0.0186 −0.0000 | 1.17 | 5.968 | 10 |
| 180 | F 16 | −0.0052 −0.0041 −0.0189 | 6.79 | 29.827 | 10 |
| 181 | F 17 | −0.0200 −0.0000 0.0001 | 2.61 | 13.589 | 10 |
| 182 | F 17 | −0.0073 −0.0186 −0.0000 | 4.62 | 24.956 | 10 |
| 183 | F 17 | −0.0052 −0.0041 −0.0189 | 1.42 | 7.336 | 10 |
| 184 | F 18 | −0.0200 −0.0000 0.0001 | 0.65 | 5.876 | 10 |
| 185 | F 18 | −0.0073 −0.0186 −0.0000 | 3.87 | 20.041 | 10 |
| 186 | F 18 | −0.0052 −0.0041 −0.0189 | 2.27 | 14.672 | 10 |
| 187 | F 19 | −0.0200 −0.0000 0.0001 | 3.86 | 20.462 | 10 |
| 188 | F 19 | −0.0073 −0.0186 −0.0000 | 1.27 | 5.933 | 10 |
| 189 | F 19 | −0.0052 −0.0041 −0.0189 | 2.92 | 16.150 | 10 |
| 190 | F 20 | −0.0200 −0.0000 0.0001 | 4.11 | 18.506 | 10 |
| 191 | F 20 | −0.0073 −0.0186 −0.0000 | 1.77 | 7.359 | 10 |
| 192 | F 20 | −0.0052 −0.0041 −0.0189 | 3.05 | 14.877 | 10 |
| 193 | F 21 | −0.0200 −0.0000 0.0001 | 2.32 | 11.543 | 10 |
| 194 | F 21 | −0.0073 −0.0186 −0.0000 | 1.62 | 9.527 | 10 |
| 195 | F 21 | −0.0052 −0.0041 −0.0189 | 2.16 | 8.944 | 10 |
| 196 | F 22 | −0.0200 −0.0000 0.0001 | 1.48 | 7.545 | 10 |
| 197 | F 22 | −0.0073 −0.0186 −0.0000 | 4.44 | 21.806 | 11 |
| 198 | F 22 | −0.0052 −0.0041 −0.0189 | 1.22 | 6.302 | 11 |
| 199 | F 23 | −0.0200 −0.0000 0.0001 | 2.25 | 10.988 | 10 |
| 200 | F 23 | −0.0073 −0.0186 −0.0000 | 0.97 | 4.897 | 10 |
| 201 | F 23 | −0.0052 −0.0041 −0.0189 | 2.11 | 10.280 | 10 |
| 202 | F 24 | −0.0200 −0.0000 0.0001 | 1.32 | 6.525 | 10 |
| 203 | F 24 | −0.0073 −0.0186 −0.0000 | 6.20 | 32.538 | 10 |
| 204 | F 24 | −0.0052 −0.0041 −0.0189 | 1.18 | 5.561 | 10 |
| 205 | F 25 | −0.0200 −0.0000 0.0001 | 2.81 | 13.365 | 10 |
| 206 | F 25 | −0.0073 −0.0186 −0.0000 | 4.71 | 23.335 | 10 |
| 207 | F 25 | −0.0052 −0.0041 −0.0189 | 4.72 | 23.681 | 10 |
| 208 | F 26 | −0.0200 −0.0000 0.0001 | 1.84 | 10.046 | 10 |
| 209 | F 26 | −0.0073 −0.0186 −0.0000 | 3.89 | 20.164 | 10 |
| 210 | F 26 | −0.0052 −0.0041 −0.0189 | 1.62 | 7.918 | 10 |
| 211 | F 27 | −0.0200 −0.0000 0.0001 | 2.49 | 13.113 | 10 |
| 212 | F 27 | −0.0073 −0.0186 −0.0000 | 4.11 | 21.571 | 10 |
| 213 | F 27 | −0.0052 −0.0041 −0.0189 | 4.28 | 22.016 | 10 |
| 214 | F 28 | −0.0200 −0.0000 0.0001 | 1.12 | 5.510 | 10 |
| 215 | F 28 | −0.0073 −0.0186 −0.0000 | 1.20 | 5.972 | 10 |
| 216 | F 28 | −0.0052 −0.0041 −0.0189 | 6.14 | 32.819 | 10 |
| 217 | F 29 | −0.0200 −0.0000 0.0001 | 5.22 | 24.517 | 10 |
| 218 | F 29 | −0.0073 −0.0186 −0.0000 | 5.31 | 25.499 | 10 |
| 219 | F 29 | −0.0052 −0.0041 −0.0189 | 2.22 | 10.424 | 10 |
| 220 | F 30 | −0.0200 −0.0000 0.0001 | 2.73 | 13.337 | 10 |
| 221 | F 30 | −0.0073 −0.0186 −0.0000 | 1.54 | 7.702 | 10 |
| 222 | F 30 | −0.0052 −0.0041 −0.0189 | 4.00 | 21.074 | 10 |
| 223 | F 31 | −0.0200 −0.0000 0.0001 | 1.50 | 7.655 | 10 |
| 224 | F 31 | −0.0073 −0.0186 −0.0000 | 4.66 | 23.747 | 10 |
| 225 | F 31 | −0.0052 −0.0041 −0.0189 | 1.22 | 6.213 | 10 |
| 226 | F 32 | −0.0200 −0.0000 0.0001 | 2.81 | 14.960 | 10 |
| 227 | F 32 | −0.0073 −0.0186 −0.0000 | 1.09 | 5.346 | 10 |
| 228 | F 32 | −0.0052 −0.0041 −0.0189 | 2.40 | 11.581 | 10 |
| 229 | F 33 | −0.0200 −0.0000 0.0001 | 2.50 | 13.021 | 10 |
| 230 | F 33 | −0.0073 −0.0186 −0.0000 | 4.70 | 22.939 | 10 |
| 231 | F 33 | −0.0052 −0.0041 −0.0189 | 1.39 | 7.264 | 10 |
| 232 | F 34 | −0.0200 −0.0000 0.0001 | 1.91 | 10.187 | 10 |
| 233 | F 34 | −0.0073 −0.0186 −0.0000 | 4.46 | 22.108 | 10 |
| 234 | F 34 | −0.0052 −0.0041 −0.0189 | 1.37 | 7.907 | 10 |
| 235 | F 35 | −0.0200 −0.0000 0.0001 | 2.21 | 10.986 | 10 |
| 236 | F 35 | −0.0073 −0.0186 −0.0000 | 1.84 | 9.431 | 10 |
| 237 | F 35 | −0.0052 −0.0041 −0.0189 | 1.78 | 8.626 | 10 |
| 238 | F 36 | −0.0200 −0.0000 0.0001 | 2.01 | 10.510 | 10 |
| 239 | F 36 | −0.0073 −0.0186 −0.0000 | 0.99 | 4.911 | 10 |
| 240 | F 36 | −0.0052 −0.0041 −0.0189 | 2.18 | 10.442 | 10 |
| 241 | F 37 | −0.0200 −0.0000 0.0001 | 4.47 | 21.382 | 10 |
| 242 | F 37 | −0.0073 −0.0186 −0.0000 | 1.23 | 6.108 | 10 |
| 243 | F 37 | −0.0052 −0.0041 −0.0189 | 3.56 | 16.583 | 10 |
| 244 | F 38 | −0.0200 −0.0000 0.0001 | 2.13 | 11.548 | 10 |
| 245 | F 38 | −0.0073 −0.0186 −0.0000 | 3.56 | 16.188 | 10 |
| 246 | F 38 | −0.0052 −0.0041 −0.0189 | 2.81 | 12.702 | 10 |
| 247 | F 39 | −0.0200 −0.0000 0.0001 | 3.94 | 19.575 | 10 |
| 248 | F 39 | −0.0073 −0.0186 −0.0000 | 1.47 | 7.106 | 10 |
| 249 | F 39 | −0.0052 −0.0041 −0.0189 | 2.79 | 14.572 | 10 |
| 250 | F 40 | −0.0200 −0.0000 0.0001 | 5.14 | 26.583 | 10 |
| 251 | F 40 | −0.0073 −0.0186 −0.0000 | 5.45 | 27.746 | 10 |
| 252 | F 40 | −0.0052 −0.0041 −0.0189 | 2.12 | 10.349 | 10 |
| 253 | Na 41 | −0.0200 −0.0000 0.0001 | 0.65 | 2.749 | 10 |
| 254 | Na 41 | −0.0073 −0.0186 −0.0000 | 0.49 | 2.548 | 10 |
| 255 | Na 41 | −0.0052 −0.0041 −0.0189 | 0.71 | 3.733 | 10 |
| 256 | Na 42 | −0.0200 −0.0000 0.0001 | 0.56 | 2.097 | 10 |
| 257 | Na 42 | −0.0073 −0.0186 −0.0000 | 0.62 | 2.861 | 10 |
| 258 | Na 42 | −0.0052 −0.0041 −0.0189 | 0.76 | 2.773 | 10 |
| 259 | Sb 43 | −0.0200 −0.0000 0.0001 | 3.83 | 18.720 | 10 |
| 260 | Sb 43 | −0.0073 −0.0186 −0.0000 | 6.03 | 30.316 | 10 |
| 261 | Sb 43 | −0.0052 −0.0041 −0.0189 | 2.62 | 13.311 | 10 |
| 262 | Sb 44 | −0.0200 −0.0000 0.0001 | 3.78 | 18.203 | 10 |
| 263 | Sb 44 | −0.0073 −0.0186 −0.0000 | 5.84 | 27.989 | 10 |
| 264 | Sb 44 | −0.0052 −0.0041 −0.0189 | 2.90 | 12.929 | 10 |

## The run that the report quotes

```
DAV:   4    -0.336055744305E+03   -0.74517E-03   -0.19699E-02  7496   0.139E+00    0.404E-01
DAV:   5    -0.336055961795E+03   -0.21749E-03   -0.55853E-03  7240   0.682E-01    0.122E-01
DAV:   6    -0.336055653130E+03    0.30866E-03   -0.13415E-03  7520   0.401E-01    0.347E-02
DAV:   7    -0.336055647238E+03    0.58921E-05   -0.17159E-04  7504   0.754E-02    0.252E-02
DAV:   8    -0.336055632155E+03    0.15083E-04   -0.36710E-05  7120   0.444E-02    0.621E-03
DAV:   9    -0.336055627213E+03    0.49422E-05   -0.30425E-06  3120   0.205E-02    0.243E-03
DAV:  10    -0.336055627893E+03   -0.68024E-06   -0.12052E-06  2960   0.242E-02
   1 F= -.33605563E+03 E0= -.33605563E+03  d E =-.152326E-33
```

```
  FREE ENERGIE OF THE ION-ELECTRON SYSTEM (eV)
  ---------------------------------------------------
  free  energy   TOTEN  =      -336.05562789 eV

  energy  without entropy=     -336.05562789  energy(sigma->0) =     -336.05562789
 POSITION                                       TOTAL-FORCE (eV/Angst)
 -----------------------------------------------------------------------------------
      3.54143      3.25630      6.02267         0.059318      0.914205     -0.158068
      6.44701      7.20585      8.77751        -0.002789     -0.017884      0.008300
      5.81247      3.19348      7.83040        -0.015726      0.032964     -0.058489
      6.66313      2.27580      0.44187         0.004176      0.003712     -0.015081
      7.30384      6.28769      1.38794        -0.004506     -0.001846      0.007132
      7.57223      2.63576      4.56416        -0.001488     -0.000860      0.003936
      9.55923      6.20546      3.19817         0.011674     -0.008568      0.009348
      5.54245      6.84306      4.65527        -0.004402     -0.014777     -0.017227
      3.73668      6.46246      0.04144        -0.002170      0.014628      0.003023
      3.97882      4.22046      0.44658         0.002737      0.000508     -0.003589
      9.37425      3.02416      9.16580         0.000342     -0.001670      0.009959
      4.87064      3.51654      8.83462        -0.004092     -0.013771      0.015446
      3.22626      2.05826      6.51603        -0.117734     -0.467747      0.150216
      5.18318      3.44934      6.54683         0.017656     -0.039600      0.052130
      2.98243      4.33319      6.61890         0.090198     -0.307213     -0.108154
      3.73288      3.34295      4.69478        -0.034492     -0.095510      0.096766
      3.01917      2.45334      2.11249        -0.007600     -0.018080      0.000728
      9.13346      5.27037      8.78346        -0.026435      0.005148     -0.023844
      6.59900      3.26640      3.86218        -0.009717      0.007927     -0.017049
      5.77227      2.33540      1.46264         0.018205      0.004291     -0.001415
      8.07273      2.56002      1.13313         0.003970     -0.018923      0.025010
      6.11304      1.83495      7.90248         0.009196     -0.019240      0.004142
      8.53100      1.99737      3.63818         0.006141     -0.004471      0.004235
      9.88373      7.42255      2.70472         0.002728     -0.004335      0.000989
      8.31201      3.48695      5.36035         0.012720     -0.005786      0.001461
      7.07315      1.58094      5.35472        -0.007748     -0.013092      0.010775
      4.80015      5.99876      3.85383        -0.005661     -0.002038     -0.006756
      9.37622      6.13867      4.52612         0.000097      0.003805     -0.021567
      6.18769      5.51257      1.32692         0.010997      0.003300      0.000319
      7.93117      6.02804      2.67412         0.000992      0.000692     -0.012929
      7.00424      7.64642      1.32042        -0.002582      0.000714     -0.000646
      8.24809      5.96703      0.38645        -0.003437      0.006536     -0.002897
     10.09525      7.02695      7.10706         0.003989      0.022243      0.002532
      6.05106      7.89645      3.87097        -0.002647      0.016461     -0.009498
      5.04219      6.91854      8.08308        -0.001144      0.003499      0.002627
      4.58258      7.48384      5.57913        -0.003453      0.013749      0.009479
      6.50736      6.20262      5.36076         0.011807      0.001890      0.012251
      2.54703      5.14030      2.65201        -0.008915      0.018022      0.006305
      7.33952      7.13691      7.75882         0.003021      0.010019     -0.011551
      6.92817      3.96982      7.88845         0.007409      0.002096      0.014528
      4.67950      3.97972      2.63919         0.001925     -0.001907      0.002973
      8.42930      5.50107      6.58207         0.018893     -0.010757      0.003829
     11.33636      8.41571      7.35181        -0.037863     -0.024374      0.009385
      1.77801      1.06490      1.86394         0.006411      0.006041      0.000937
 -----------------------------------------------------------------------------------
    total drift:                                0.002411     -0.003637      0.000273
```

## Frequencies at the wave vectors that the supercell holds, in THz

Further known sources of error: the phonons' missing dipole–dipole term.
